# Local structure and the atoms' vibrations: Rb3Sb5Br28, polymorph S2

The nominal charges in Rb3Sb5Br28 are Rb +1, Sb +5 and Br -1.

Local structure and the atoms' vibrations of polymorph S2: near contacts, from the learned potential's harmonic phonons
| Pair | Contacts in the primitive cell | Mean length (Å) | Static variance (Å²) | Thermal σ² at 20 K (Å²) | At 300 K | Range of lengths (Å) | Range of σ² at 300 K |
| --- | --- | --- | --- | --- | --- | --- | --- |
| Br–Br | 2 | 2.297 | 0.0000 | 0.0014 | 0.0022 | 2.295 to 2.299 | 0.0022 to 0.0023 |
| Rb–Br | 31 | 3.659 | 0.0056 | 0.0072 | 0.0543 | 3.518 to 3.850 | 0.0343 to 0.0940 |
| Sb–Br | 24 | 2.540 | 0.0008 | 0.0016 | 0.0033 | 2.491 to 2.589 | 0.0027 to 0.0041 |

The atoms' vibrations in S2, where β is the reduced partition function ratio for a nominal isotope one unit heavier than the element's mean mass
| Element | Kinetic energy at 300 K (meV) | Mean force constant (N/m) | 1000 ln β per mass unit at 300 K | At 600 K |
| --- | --- | --- | --- | --- |
| Br | 39.94 | 75 | 0.56 | 0.14 |
| Rb | 39.03 | 17 | 0.11 | 0.03 |
| Sb | 41.15 | 234 | 0.75 | 0.19 |

Limits and warnings
The motion is harmonic, so the peaks are symmetric. These values have no error bar of their own.
In S2 40% of the rms force at 300 K isn't harmonic, so its values at that temperature and above are rough.
No separate long-range electric term is added to the phonons, so the splitting of longitudinal from transverse optical modes is missing at Γ and rough near it.

Wall time and hardware
The phonons, the pair distributions and the neutron spectra together, in the learned potential, for S2 (36 atoms in the cell): 24 s on one H100 and 20 CPU cores, both shared with up to five other calculations.
